# A pull to the peak of the stress for S3: Na4Li4In5Cu5P6

Its self-consistent runs, the preliminary ones and those for corrections included. Energies and band edges depend on the cutoff and k-points, and different programs and functionals share no zero
| Program | Functional | Cutoff (eV) | Cell | Å³/atom | k-points | Energy (eV) | Pressure (GPa) | Largest force (eV/Å) |
| --- | --- | --- | --- | --- | --- | --- | --- | --- |
| Our DFT code | r2scan+rvv10 | 500 | Na8Li8Cu10In10P12 | 18.363 | 28 | −145069.48183 | 0.002 | 0.0043 |
| Our DFT code | r2scan+rvv10 | 500 | Na8Li8Cu10In10P12 | 18.363 | 52 | −145069.48141 | 0.003 | 0.0112 |
| Our DFT code | r2scan+rvv10 | 500 | Na8Li8Cu10In10P12 | 18.443 | 50 | −145069.45952 | −0.284 | 0.0007 |
| Our DFT code | r2scan+rvv10 | 500 | Na8Li8Cu10In10P12 | 18.628 | 50 | −145069.43433 | −0.743 | 0.0012 |
| Our DFT code | r2scan+rvv10 | 500 | Na8Li8Cu10In10P12 | 18.628 | 50 | −145069.44191 | −0.737 | 0.0008 |
| Our DFT code | r2scan+rvv10 | 500 | Na8Li8Cu10In10P12 | 18.442 | 50 | −145069.44072 | −0.270 | 0.0019 |
| Our DFT code | r2scan+rvv10 | 500 | Na8Li8Cu10In10P12 | 18.442 | 50 | −145069.44388 | −0.273 | 0.0013 |
| Our DFT code | r2scan+rvv10 | 500 | Na8Li8Cu10In10P12 | 18.442 | 50 | −145069.44375 | −0.260 | 0.0009 |
| Our DFT code | r2scan+rvv10 | 500 | Na8Li8Cu10In10P12 | 18.448 | 50 | −145069.46021 | −0.298 | 0.0011 |
| Our DFT code | r2scan+rvv10 | 500 | Na8Li8Cu10In10P12 | 18.694 | 50 | −145069.07275 | −1.108 | 0.0015 |
| Our DFT code | r2scan+rvv10 | 500 | Na8Li8Cu10In10P12 | 18.764 | 50 | −145069.07664 | −1.276 | 0.0011 |
| Our DFT code | r2scan+rvv10 | 500 | Na8Li8Cu10In10P12 | 19.167 | 50 | −145067.91625 | −2.215 | 0.0058 |
| Our DFT code | r2scan+rvv10 | 500 | Na8Li8Cu10In10P12 | 19.192 | 50 | −145067.91721 | −2.265 | 0.0014 |
| Our DFT code | r2scan+rvv10 | 500 | Na8Li8Cu10In10P12 | 19.600 | 50 | −145066.30321 | −2.552 | 0.0075 |
| Our DFT code | r2scan+rvv10 | 500 | Na8Li8Cu10In10P12 | 19.597 | 50 | −145066.31214 | −2.513 | 0.0030 |
| Our DFT code | r2scan+rvv10 | 500 | Na8Li8Cu10In10P12 | 19.587 | 50 | −145066.31338 | −2.490 | 0.0085 |
| Our DFT code | r2scan+rvv10 | 500 | Na8Li8Cu10In10P12 | 19.960 | 50 | −145065.07443 | −1.942 | 0.0075 |
| Our DFT code | r2scan+rvv10 | 500 | Na8Li8Cu10In10P12 | 19.870 | 50 | −145065.11925 | −1.753 | 0.0030 |
| Our DFT code | r2scan+rvv10 | 500 | Na8Li8Cu10In10P12 | 19.815 | 50 | −145065.13227 | −1.623 | 0.0040 |
| Our DFT code | r2scan+rvv10 | 500 | Na8Li8Cu10In10P12 | 19.392 | 50 | −145067.13780 | −2.576 | 0.0065 |
| Our DFT code | r2scan+rvv10 | 500 | Na8Li8Cu10In10P12 | 19.403 | 50 | −145067.13879 | −2.601 | 0.0040 |
| Our DFT code | r2scan+rvv10 | 500 | Na8Li8Cu10In10P12 | 19.776 | 50 | −145065.64309 | −2.026 | 0.0033 |
| Our DFT code | r2scan+rvv10 | 500 | Na8Li8Cu10In10P12 | 19.730 | 50 | −145065.66495 | −1.651 | 0.0027 |
| Our DFT code | r2scan+rvv10 | 500 | Na8Li8Cu10In10P12 | 19.711 | 50 | −145065.65191 | −1.413 | 0.0046 |
| Our DFT code | r2scan+rvv10 | 500 | Na8Li8Cu10In10P12 | 19.734 | 50 | −145065.68257 | −1.580 | 0.0044 |
| Our DFT code | r2scan+rvv10 | 500 | Na8Li8Cu10In10P12 | 19.713 | 50 | −145065.68601 | −1.530 | 0.0067 |
| Our DFT code | r2scan+rvv10 | 500 | Na8Li8Cu10In10P12 | 19.298 | 50 | −145067.54060 | −2.445 | 0.0085 |
| Our DFT code | r2scan+rvv10 | 500 | Na8Li8Cu10In10P12 | 19.496 | 50 | −145066.71971 | −2.642 | 0.0038 |
